# Phonons of F3-1 in DFT: K6CaPbSe4O12F2

Calculated with VASP (r²SCAN+rVV10) and phonopy.

## The displacements

| Run | Atom | Displacement (Å) | Energy above the undisplaced cell (meV) | Restoring force over displacement (eV/Å²) | Electronic steps |
| --- | --- | --- | --- | --- | --- |
| 1 | O 1 | 0.0108 −0.0037 −0.0164 | 1.71 | 9.067 | 9 |
| 2 | O 1 | 0.0150 0.0132 −0.0000 | 3.93 | 20.609 | 9 |
| 3 | O 1 | 0.0126 −0.0086 0.0129 | 2.03 | 9.745 | 9 |
| 4 | O 4 | 0.0108 −0.0037 −0.0164 | 3.73 | 17.741 | 9 |
| 5 | O 4 | 0.0150 0.0132 −0.0000 | 4.13 | 20.081 | 9 |
| 6 | O 4 | 0.0126 −0.0086 0.0129 | 1.26 | 6.647 | 11 |
| 7 | O 7 | 0.0108 −0.0037 −0.0164 | 2.08 | 10.132 | 11 |
| 8 | O 7 | 0.0150 0.0132 −0.0000 | 0.91 | 4.607 | 9 |
| 9 | O 7 | 0.0126 −0.0086 0.0129 | 3.76 | 17.549 | 9 |
| 10 | O 10 | 0.0108 −0.0037 −0.0164 | 5.46 | 27.555 | 9 |
| 11 | O 10 | 0.0150 0.0132 −0.0000 | 3.38 | 18.189 | 9 |
| 12 | O 10 | 0.0126 −0.0086 0.0129 | 0.98 | 4.738 | 9 |
| 13 | O 13 | 0.0108 −0.0037 −0.0164 | 3.19 | 14.143 | 9 |
| 14 | O 13 | 0.0150 0.0132 −0.0000 | 0.86 | 4.819 | 9 |
| 15 | O 13 | 0.0126 −0.0086 0.0129 | 2.55 | 10.739 | 9 |
| 16 | O 16 | 0.0108 −0.0037 −0.0164 | 0.90 | 5.577 | 9 |
| 17 | O 16 | 0.0150 0.0132 −0.0000 | 4.31 | 22.043 | 9 |
| 18 | O 16 | 0.0126 −0.0086 0.0129 | 1.64 | 8.378 | 9 |
| 19 | O 19 | 0.0108 −0.0037 −0.0164 | 0.88 | 3.944 | 9 |
| 20 | O 19 | 0.0150 0.0132 −0.0000 | 4.97 | 25.006 | 9 |
| 21 | O 19 | 0.0126 −0.0086 0.0129 | 1.47 | 6.897 | 9 |
| 22 | O 22 | 0.0108 −0.0037 −0.0164 | 4.82 | 26.101 | 9 |
| 23 | O 22 | 0.0150 0.0132 −0.0000 | 2.84 | 13.685 | 9 |
| 24 | O 22 | 0.0126 −0.0086 0.0129 | 1.56 | 6.302 | 9 |
| 25 | O 25 | 0.0108 −0.0037 −0.0164 | 2.57 | 13.878 | 9 |
| 26 | O 25 | 0.0150 0.0132 −0.0000 | 0.71 | 4.360 | 9 |
| 27 | O 25 | 0.0126 −0.0086 0.0129 | 3.66 | 16.044 | 9 |
| 28 | O 28 | 0.0108 −0.0037 −0.0164 | 4.40 | 25.187 | 9 |
| 29 | O 28 | 0.0150 0.0132 −0.0000 | 1.89 | 9.433 | 9 |
| 30 | O 28 | 0.0126 −0.0086 0.0129 | 1.84 | 9.607 | 9 |
| 31 | O 31 | 0.0108 −0.0037 −0.0164 | 2.59 | 12.741 | 9 |
| 32 | O 31 | 0.0150 0.0132 −0.0000 | 1.12 | 4.901 | 40 |
| 33 | O 31 | 0.0126 −0.0086 0.0129 | 2.83 | 14.306 | 11 |
| 34 | O 34 | 0.0108 −0.0037 −0.0164 | 0.95 | 5.294 | 9 |
| 35 | O 34 | 0.0150 0.0132 −0.0000 | 6.71 | 32.021 | 9 |
| 36 | O 34 | 0.0126 −0.0086 0.0129 | 1.24 | 6.383 | 9 |
| 37 | F 37 | 0.0108 −0.0037 −0.0164 | 0.63 | 3.235 | 9 |
| 38 | F 37 | 0.0150 0.0132 −0.0000 | 0.04 | 1.839 | 9 |
| 39 | F 37 | 0.0126 −0.0086 0.0129 | 0.43 | 4.550 | 9 |
| 40 | F 40 | 0.0108 −0.0037 −0.0164 | 0.81 | 4.210 | 9 |
| 41 | F 40 | 0.0150 0.0132 −0.0000 | 0.28 | 1.881 | 9 |
| 42 | F 40 | 0.0126 −0.0086 0.0129 | 0.98 | 4.953 | 9 |
| 43 | K 43 | 0.0108 −0.0037 −0.0164 | 0.42 | 1.985 | 11 |
| 44 | K 43 | 0.0150 0.0132 −0.0000 | 0.45 | 2.561 | 9 |
| 45 | K 43 | 0.0126 −0.0086 0.0129 | 0.41 | 1.474 | 9 |
| 46 | K 46 | 0.0108 −0.0037 −0.0164 | 0.54 | 2.836 | 9 |
| 47 | K 46 | 0.0150 0.0132 −0.0000 | 0.41 | 2.192 | 9 |
| 48 | K 46 | 0.0126 −0.0086 0.0129 | 0.64 | 2.787 | 9 |
| 49 | K 49 | 0.0108 −0.0037 −0.0164 | 0.44 | 2.755 | 9 |
| 50 | K 49 | 0.0150 0.0132 −0.0000 | 0.39 | 2.067 | 9 |
| 51 | K 49 | 0.0126 −0.0086 0.0129 | 0.38 | 2.461 | 9 |
| 52 | K 52 | 0.0108 −0.0037 −0.0164 | 0.27 | 1.508 | 9 |
| 53 | K 52 | 0.0150 0.0132 −0.0000 | 0.49 | 2.254 | 11 |
| 54 | K 52 | 0.0126 −0.0086 0.0129 | 0.45 | 2.405 | 9 |
| 55 | K 55 | 0.0108 −0.0037 −0.0164 | 1.09 | 5.057 | 9 |
| 56 | K 55 | 0.0150 0.0132 −0.0000 | 0.69 | 3.226 | 9 |
| 57 | K 55 | 0.0126 −0.0086 0.0129 | 0.98 | 5.063 | 9 |
| 58 | K 58 | 0.0108 −0.0037 −0.0164 | 0.65 | 3.310 | 9 |
| 59 | K 58 | 0.0150 0.0132 −0.0000 | 0.69 | 3.570 | 9 |
| 60 | K 58 | 0.0126 −0.0086 0.0129 | 0.59 | 3.108 | 40 |
| 61 | Ca 61 | 0.0108 −0.0037 −0.0164 | 1.97 | 8.973 | 40 |
| 62 | Ca 61 | 0.0150 0.0132 −0.0000 | 1.82 | 8.631 | 9 |
| 63 | Ca 61 | 0.0126 −0.0086 0.0129 | 2.01 | 10.908 | 9 |
| 64 | Se 64 | 0.0108 −0.0037 −0.0164 | 7.30 | 36.111 | 9 |
| 65 | Se 64 | 0.0150 0.0132 −0.0000 | 7.71 | 37.336 | 9 |
| 66 | Se 64 | 0.0126 −0.0086 0.0129 | 6.87 | 35.196 | 9 |
| 67 | Se 67 | 0.0108 −0.0037 −0.0164 | 7.63 | 34.593 | 9 |
| 68 | Se 67 | 0.0150 0.0132 −0.0000 | 8.60 | 43.717 | 9 |
| 69 | Se 67 | 0.0126 −0.0086 0.0129 | 6.59 | 34.255 | 11 |
| 70 | Se 70 | 0.0108 −0.0037 −0.0164 | 8.04 | 38.383 | 9 |
| 71 | Se 70 | 0.0150 0.0132 −0.0000 | 6.88 | 33.466 | 9 |
| 72 | Se 70 | 0.0126 −0.0086 0.0129 | 6.70 | 35.459 | 9 |
| 73 | Se 73 | 0.0108 −0.0037 −0.0164 | 7.68 | 38.381 | 9 |
| 74 | Se 73 | 0.0150 0.0132 −0.0000 | 7.95 | 38.287 | 9 |
| 75 | Se 73 | 0.0126 −0.0086 0.0129 | 7.34 | 35.951 | 9 |
| 76 | Pb 76 | 0.0108 −0.0037 −0.0164 | 1.16 | 7.043 | 9 |
| 77 | Pb 76 | 0.0150 0.0132 −0.0000 | 0.98 | 4.751 | 11 |
| 78 | Pb 76 | 0.0126 −0.0086 0.0129 | 1.47 | 6.937 | 11 |
| 79 | O 1 | −0.0108 0.0037 0.0164 | 1.90 | 8.967 | 9 |
| 80 | O 1 | −0.0150 −0.0132 0.0000 | 4.07 | 19.396 | 9 |
| 81 | O 1 | −0.0126 0.0086 −0.0129 | 1.89 | 9.857 | 9 |
| 82 | O 4 | −0.0108 0.0037 0.0164 | 3.61 | 18.943 | 9 |
| 83 | O 4 | −0.0150 −0.0132 0.0000 | 4.21 | 21.665 | 9 |
| 84 | O 4 | −0.0126 0.0086 −0.0129 | 1.37 | 6.475 | 9 |
| 85 | O 7 | −0.0108 0.0037 0.0164 | 1.96 | 10.031 | 9 |
| 86 | O 7 | −0.0150 −0.0132 0.0000 | 0.92 | 4.559 | 9 |
| 87 | O 7 | −0.0126 0.0086 −0.0129 | 3.04 | 16.426 | 9 |
| 88 | O 10 | −0.0108 0.0037 0.0164 | 5.11 | 25.199 | 11 |
| 89 | O 10 | −0.0150 −0.0132 0.0000 | 3.74 | 17.359 | 11 |
| 90 | O 10 | −0.0126 0.0086 −0.0129 | 0.90 | 4.643 | 9 |
| 91 | O 13 | −0.0108 0.0037 0.0164 | 2.55 | 14.548 | 11 |
| 92 | O 13 | −0.0150 −0.0132 0.0000 | 1.09 | 4.902 | 11 |
| 93 | O 13 | −0.0126 0.0086 −0.0129 | 1.79 | 10.970 | 9 |
| 94 | O 16 | −0.0108 0.0037 0.0164 | 1.35 | 5.703 | 9 |
| 95 | O 16 | −0.0150 −0.0132 0.0000 | 4.93 | 24.167 | 9 |
| 96 | O 16 | −0.0126 0.0086 −0.0129 | 1.68 | 8.207 | 9 |
| 97 | O 19 | −0.0108 0.0037 0.0164 | 0.70 | 3.911 | 9 |
| 98 | O 19 | −0.0150 −0.0132 0.0000 | 4.55 | 22.647 | 9 |
| 99 | O 19 | −0.0126 0.0086 −0.0129 | 1.31 | 7.002 | 9 |
| 100 | O 22 | −0.0108 0.0037 0.0164 | 6.09 | 28.453 | 9 |
| 101 | O 22 | −0.0150 −0.0132 0.0000 | 2.68 | 13.889 | 9 |
| 102 | O 22 | −0.0126 0.0086 −0.0129 | 0.98 | 6.381 | 9 |
| 103 | O 25 | −0.0108 0.0037 0.0164 | 2.91 | 13.502 | 9 |
| 104 | O 25 | −0.0150 −0.0132 0.0000 | 1.04 | 4.400 | 9 |
| 105 | O 25 | −0.0126 0.0086 −0.0129 | 2.59 | 15.211 | 9 |
| 106 | O 28 | −0.0108 0.0037 0.0164 | 5.24 | 23.033 | 9 |
| 107 | O 28 | −0.0150 −0.0132 0.0000 | 1.90 | 9.537 | 9 |
| 108 | O 28 | −0.0126 0.0086 −0.0129 | 2.03 | 9.686 | 9 |
| 109 | O 31 | −0.0108 0.0037 0.0164 | 2.58 | 13.085 | 9 |
| 110 | O 31 | −0.0150 −0.0132 0.0000 | 0.85 | 4.889 | 40 |
| 111 | O 31 | −0.0126 0.0086 −0.0129 | 3.04 | 14.992 | 9 |
| 112 | O 34 | −0.0108 0.0037 0.0164 | 1.16 | 5.224 | 9 |
| 113 | O 34 | −0.0150 −0.0132 0.0000 | 6.86 | 35.828 | 9 |
| 114 | O 34 | −0.0126 0.0086 −0.0129 | 1.29 | 6.238 | 9 |
| 115 | F 37 | −0.0108 0.0037 0.0164 | 0.67 | 3.194 | 9 |
| 116 | F 37 | −0.0150 −0.0132 0.0000 | 0.70 | 1.827 | 9 |
| 117 | F 37 | −0.0126 0.0086 −0.0129 | 1.39 | 4.521 | 9 |
| 118 | F 40 | −0.0108 0.0037 0.0164 | 0.84 | 4.101 | 9 |
| 119 | F 40 | −0.0150 −0.0132 0.0000 | 0.47 | 1.900 | 9 |
| 120 | F 40 | −0.0126 0.0086 −0.0129 | 1.03 | 5.104 | 9 |
| 121 | K 43 | −0.0108 0.0037 0.0164 | 0.38 | 1.994 | 9 |
| 122 | K 43 | −0.0150 −0.0132 0.0000 | 0.58 | 2.563 | 11 |
| 123 | K 43 | −0.0126 0.0086 −0.0129 | 0.19 | 1.529 | 9 |
| 124 | K 46 | −0.0108 0.0037 0.0164 | 0.60 | 2.862 | 9 |
| 125 | K 46 | −0.0150 −0.0132 0.0000 | 0.46 | 2.134 | 9 |
| 126 | K 46 | −0.0126 0.0086 −0.0129 | 0.47 | 2.791 | 9 |
| 127 | K 49 | −0.0108 0.0037 0.0164 | 0.66 | 2.738 | 9 |
| 128 | K 49 | −0.0150 −0.0132 0.0000 | 0.44 | 2.047 | 9 |
| 129 | K 49 | −0.0126 0.0086 −0.0129 | 0.63 | 2.572 | 9 |
| 130 | K 52 | −0.0108 0.0037 0.0164 | 0.33 | 1.508 | 9 |
| 131 | K 52 | −0.0150 −0.0132 0.0000 | 0.44 | 2.336 | 9 |
| 132 | K 52 | −0.0126 0.0086 −0.0129 | 0.51 | 2.413 | 9 |
| 133 | K 55 | −0.0108 0.0037 0.0164 | 0.94 | 5.050 | 9 |
| 134 | K 55 | −0.0150 −0.0132 0.0000 | 0.58 | 3.060 | 11 |
| 135 | K 55 | −0.0126 0.0086 −0.0129 | 1.04 | 5.082 | 11 |
| 136 | K 58 | −0.0108 0.0037 0.0164 | 0.70 | 3.421 | 11 |
| 137 | K 58 | −0.0150 −0.0132 0.0000 | 0.75 | 3.565 | 9 |
| 138 | K 58 | −0.0126 0.0086 −0.0129 | 0.66 | 3.114 | 40 |
| 139 | Ca 61 | −0.0108 0.0037 0.0164 | 1.63 | 8.966 | 40 |
| 140 | Ca 61 | −0.0150 −0.0132 0.0000 | 1.63 | 8.607 | 9 |
| 141 | Ca 61 | −0.0126 0.0086 −0.0129 | 2.36 | 10.880 | 11 |
| 142 | Se 64 | −0.0108 0.0037 0.0164 | 6.87 | 34.746 | 9 |
| 143 | Se 64 | −0.0150 −0.0132 0.0000 | 7.13 | 36.902 | 9 |
| 144 | Se 64 | −0.0126 0.0086 −0.0129 | 7.51 | 36.725 | 9 |
| 145 | Se 67 | −0.0108 0.0037 0.0164 | 6.53 | 36.268 | 9 |
| 146 | Se 67 | −0.0150 −0.0132 0.0000 | 8.09 | 39.740 | 11 |
| 147 | Se 67 | −0.0126 0.0086 −0.0129 | 6.95 | 33.439 | 9 |
| 148 | Se 70 | −0.0108 0.0037 0.0164 | 6.89 | 36.283 | 9 |
| 149 | Se 70 | −0.0150 −0.0132 0.0000 | 6.94 | 35.651 | 9 |
| 150 | Se 70 | −0.0126 0.0086 −0.0129 | 7.72 | 36.672 | 11 |
| 151 | Se 73 | −0.0108 0.0037 0.0164 | 8.07 | 40.408 | 9 |
| 152 | Se 73 | −0.0150 −0.0132 0.0000 | 7.11 | 36.997 | 9 |
| 153 | Se 73 | −0.0126 0.0086 −0.0129 | 6.84 | 34.905 | 9 |
| 154 | Pb 76 | −0.0108 0.0037 0.0164 | 1.73 | 7.364 | 11 |
| 155 | Pb 76 | −0.0150 −0.0132 0.0000 | 0.93 | 4.772 | 9 |
| 156 | Pb 76 | −0.0126 0.0086 −0.0129 | 1.38 | 7.278 | 9 |

## The run that the report quotes

```
DAV:   3    -0.888118911069E+03    0.44120E-02   -0.71543E-02  1248   0.113E+00    0.227E+00
DAV:   4    -0.888110242478E+03    0.86686E-02   -0.38385E-02  1224   0.677E-01    0.502E-01
DAV:   5    -0.888110739513E+03   -0.49703E-03   -0.88943E-03  1248   0.351E-01    0.350E-01
DAV:   6    -0.888110865629E+03   -0.12612E-03   -0.17466E-03  1248   0.156E-01    0.141E-01
DAV:   7    -0.888110832514E+03    0.33115E-04   -0.29497E-04  1216   0.103E-01    0.441E-02
DAV:   8    -0.888110838344E+03   -0.58307E-05   -0.77613E-05   928   0.357E-02    0.142E-02
DAV:   9    -0.888110836186E+03    0.21588E-05   -0.17554E-05   840   0.176E-02
   1 F= -.88811084E+03 E0= -.88811084E+03  d E =-.722989E-68
```

```
  FREE ENERGIE OF THE ION-ELECTRON SYSTEM (eV)
  ---------------------------------------------------
  free  energy   TOTEN  =      -888.11083619 eV

  energy  without entropy=     -888.11083619  energy(sigma->0) =     -888.11083619
 POSITION                                       TOTAL-FORCE (eV/Angst)
 -----------------------------------------------------------------------------------
      6.45231     -1.19454     -6.42265         0.004931      0.009591     -0.008992
      8.26530      0.68628      1.79997         0.002980      0.005568     -0.006798
     15.52086      0.69361      1.78021         0.003550      0.006675     -0.004071
      8.48166      0.51402     -6.21902         0.000600     -0.000297      0.003004
     10.29465      2.39484      2.00359        -0.000908     -0.001268      0.003756
      9.21456     -4.92803      2.00370        -0.004480     -0.001483      0.008664
     13.34312      1.21080     -5.37422        -0.009312      0.007703     -0.006726
     15.15612      3.09162      2.84839        -0.010282      0.011312     -0.005385
     14.07602     -4.23125      2.84850        -0.011849      0.014893     -0.006807
     12.48110      5.03416     -1.62100        -0.288238     -0.127141      0.443335
     11.40100     -2.28871     -1.62089         0.006091      0.013280      0.000986
     13.21400     -0.40789      6.60172         0.005265      0.011936      0.000634
     10.15664      0.39664     -3.23529        -0.018262      0.031906      0.004576
     11.96963      2.27746      4.98732        -0.010965      0.021229      0.001500
     10.88954     -5.04541      4.98743        -0.017291      0.025488      0.011933
      6.16253     -0.61645     -2.03020         0.036269      0.072891      0.113747
     13.41809     -0.60912     -2.04995         0.010612      0.001191     -0.006272
     15.23108      1.27170      6.17266         0.012623      0.001111     -0.006260
     10.51880      2.44284     -6.05997        -0.008317      0.000555     -0.000614
     12.33179      4.32366      2.16265        -0.004027      0.003460     -0.003116
     11.25170     -2.99921      2.16275        -0.006058      0.003750      0.001873
     12.34865      4.15849     -6.91198        -0.001141     -0.007241     -0.029794
      5.82600     -1.29089      1.33050         0.000154     -0.006469     -0.038291
     13.08156     -1.28356      1.31074         0.000038     -0.006940     -0.027340
     18.38549     -0.44419      2.84219        -0.009214      0.020887     -0.018564
      9.31694     -2.33234     -5.36067        -0.000503      0.016634     -0.023137
     11.12993     -0.45152      2.86195        -0.005074      0.019464     -0.019336
      8.62569      1.37249     -1.27090         0.014540     -0.017774     -0.020239
     15.88124      1.37982     -1.29066         0.016323     -0.020925     -0.016015
      9.35859     -4.06956      6.95182         0.017051     -0.020017     -0.019207
     14.57598      4.21651     -2.99844        -0.180793      0.172088      0.065698
      8.05333     -1.23288      5.24404        -0.001086     -0.009251      0.001725
     15.30888     -1.22554      5.22428         0.000769     -0.009186      0.002483
     10.31031      2.92879     -2.59469         0.003382     -0.005083     -0.000754
      9.23021     -4.39408     -2.59458         0.003314     -0.015107     -0.004665
     11.04321     -2.51326      5.62803        -0.000875     -0.014383     -0.005031
      5.60548      1.71870     -0.00203         0.021649     -0.003550      0.013191
     12.86103      1.72604     -0.02178         0.022109      0.003109      0.013516
     11.78094     -5.59683     -0.02168         0.024284     -0.001660      0.014079
      9.54612      5.58392     -0.06386         0.008863      0.001991     -0.004159
      8.46603     -1.73895     -0.06375         0.001676      0.006100      0.003147
     15.72158     -1.73161     -0.08351         0.003233      0.004164      0.001249
     14.68991      3.75946     -0.06224         0.007104     -0.000775     -0.000141
     13.60982     -3.56341     -0.06213        -0.003030      0.007611     -0.000581
      7.43436      3.75212     -0.04249        -0.003743      0.008138      0.000406
     12.83556      2.00406     -2.75618         0.006375      0.002444     -0.010902
      6.31291     -3.44533      5.48630        -0.002522      0.003979     -0.004785
      5.58001      1.99672     -2.73642        -0.000435      0.005561     -0.007312
     15.88665     -1.95351      2.61207         0.006530     -0.006211     -0.001311
     15.15375      3.48854     -5.61065         0.000888      0.001016      0.013546
      8.63110     -1.96085      2.63183         0.006786     -0.005551     -0.000503
     17.95761     -0.10841     -0.00330         0.000904     -0.002444      0.000614
      3.44650     -0.12309      0.03621        -0.006142      0.007861      0.015115
     10.70206     -0.11575      0.01645         0.001375     -0.004105      0.000953
     11.03717      3.55483     -0.16038        -0.009258     -0.010421      0.014023
      9.95708     -3.76804     -0.16028        -0.002302     -0.001301      0.002628
     17.21263     -3.76070     -0.18003        -0.001931      0.000131      0.005127
      9.78877      5.48068     -2.71947        -0.008357     -0.000072     -0.006433
      8.70867     -1.84219     -2.71936        -0.011146     -0.005476     -0.004241
     10.52167      0.03863      5.50325         0.001821      0.000917     -0.000837
     14.36921      0.03978     -0.07070         0.000821     -0.005456      0.009413
     21.62476      0.04712     -0.09045        -0.004320     -0.003245      0.015845
      7.11365      0.03244     -0.05094         0.007889     -0.001570      0.019571
      7.15750     -0.11915     -5.33022        -0.007158     -0.025382      0.019197
      8.97050      1.76167      2.89240        -0.004692     -0.013286      0.012071
     16.22605      1.76901      2.87264        -0.002227     -0.016353      0.007473
      9.15010      1.75236     -2.85121        -0.007589      0.004090      0.030080
     16.40565      1.75970     -2.87096        -0.017958      0.022246      0.031284
      9.88300     -3.68969      5.37152        -0.011837      0.014607      0.032954
     11.51807      3.72497     -5.49568         0.006648     -0.009097      0.031264
      4.99542     -1.72441      2.74680        -0.006420     -0.007430      0.035640
     12.25098     -1.71708      2.72705        -0.000269     -0.009035      0.027533
      5.18108     -1.78121     -2.80410         0.447419     -0.126846     -0.665019
     12.44746     -1.77760     -2.84025        -0.013563     -0.010540     -0.008165
     14.26046      0.10322      5.38236        -0.015284     -0.009653     -0.009555
     10.74016      0.08091     -5.53272         0.002229     -0.003703     -0.011838
     12.55315      1.96173      2.68989         0.002059     -0.007061     -0.007790
     11.47306     -5.36114      2.69000         0.009703     -0.012786     -0.012848
 -----------------------------------------------------------------------------------
    total drift:                                0.001426     -0.001784     -0.003390
```

## Frequencies at the wave vectors that the supercell holds, in THz

(−0.333, 0.333, −0.333): 1.24 1.44 1.48 1.65 1.82 1.92 2.05 2.11 2.28 2.39 2.40 2.59 2.66 2.77 2.91 3.08 3.17 3.24 3.27 3.36 3.43 3.48 3.60 3.71 3.78 3.80 3.88 3.99 4.07 4.18 4.32 4.37 4.45 4.57 4.63 4.78 4.91 4.99 5.09 5.26 5.31 5.49 5.69 5.83 5.99 6.08 6.27 6.56 6.60 7.23 7.50 8.65 9.88 10.05 10.54 10.73 10.83 10.95 11.10 11.23 11.46 11.70 12.76 13.13 13.30 13.56 20.72 21.06 22.42 22.47 22.77 22.84 23.48 23.96 24.76 25.01 25.40 25.72
